# A search for the first reaction for F1-1: Li20Zr2Ti

Its self-consistent runs, the preliminary ones and those for corrections included. Energies and band edges depend on the cutoff and k-points, and different programs and functionals share no zero
| Program | Functional | Cutoff (eV) | Cell | Å³/atom | k-points | Energy (eV) | Pressure (GPa) | Largest force (eV/Å) |
| --- | --- | --- | --- | --- | --- | --- | --- | --- |
| VASP | r2scan+rvv10 | 600 | C1O2 | 650.000 | 1 | −25.19194 | −0.000 | 0.0065 |
| VASP | r2scan+rvv10 | 600 | C1O2 | 650.000 | 1 | −25.19194 | −0.000 | 0.0066 |
| VASP | r2scan+rvv10 (spin) | 500 | C4O8 | 17.268 | 4 | −101.83379 |  | 0.3835 |
| VASP | r2scan+rvv10 | 600 | C4O8 | 13.412 | 4 | −102.13508 | −0.073 | 0.0234 |
| VASP | r2scan+rvv10 | 600 | C4O8 | 13.446 | 4 | −102.13466 | −0.009 | 0.0005 |
| VASP | r2scan+rvv10 | 600 | C4O8 | 13.446 | 15 | −102.13500 | −0.185 | 0.0004 |
| VASP | r2scan+rvv10 (spin) | 500 | C4O8 | 14.733 | 6 | −102.00402 |  | 0.3249 |
| VASP | r2scan+rvv10 | 600 | C4O8 | 13.441 | 4 | −102.13432 | −0.039 | 0.0099 |
| VASP | r2scan+rvv10 | 600 | C4O8 | 13.441 | 15 | −102.13514 | −0.208 | 0.0097 |
| VASP | r2scan+rvv10 (spin) | 500 | C2O4 | 14.759 | 18 | −50.96311 |  | 0.3321 |
| VASP | r2scan+rvv10 | 600 | C2O4 | 13.429 | 15 | −51.01568 | −0.078 | 0.0307 |
| VASP | r2scan+rvv10 | 600 | C2O4 | 13.429 | 60 | −51.01582 | −0.233 | 0.0301 |
| VASP | r2scan+rvv10 (spin) | 500 | Ti12C8 | 12.218 | 9 | −276.03151 |  | 0.3885 |
| VASP | r2scan+rvv10 | 600 | Ti12C8 | 12.055 | 11 | −276.30009 | 0.026 | 0.0067 |
| VASP | r2scan+rvv10 (spin) | 500 | Ti12C8 | 12.055 | 27 | −276.12469 |  | 0.0436 |
| VASP | r2scan+rvv10 | 500 | Ti12C8 | 12.055 | 27 | −276.12469 |  | 0.0430 |
| VASP | r2scan+rvv10 | 600 | Ti12C8 | 12.055 | 40 | −276.30231 | 0.028 | 0.0433 |
| VASP | r2scan+rvv10 (spin) | 500 | Zr6C3O2 | 13.840 | 15 | −206.07265 |  | 0.2403 |
| VASP | r2scan+rvv10 | 600 | Zr6C3O2 | 13.690 | 22 | −206.19534 | 0.056 | 0.0256 |
| VASP | r2scan+rvv10 (spin) | 500 | Zr6C3O2 | 13.690 | 55 | −206.05671 |  | 0.0942 |
| VASP | r2scan+rvv10 | 500 | Zr6C3O2 | 13.690 | 55 | −206.05671 |  | 0.0950 |
| VASP | r2scan+rvv10 | 600 | Zr6C3O2 | 13.690 | 94 | −206.20769 | 0.056 | 0.0610 |
| VASP | r2scan+rvv10 (spin) | 500 | Li8Zr1O6 | 8.855 | 10 | −127.60373 |  | 0.0792 |
| VASP | r2scan+rvv10 | 600 | Li8Zr1O6 | 8.795 | 5 | −127.64680 | 0.005 | 0.0074 |
| VASP | r2scan+rvv10 | 600 | Li8Zr1O6 | 8.795 | 35 | −127.64692 | 0.008 | 0.0074 |
| VASP | r2scan+rvv10 (spin) | 500 | Zr1Ti2O1 | 14.832 | 21 | −66.23544 |  | 0.1474 |
| VASP | r2scan+rvv10 | 600 | Zr1Ti2O1 | 14.679 | 30 | −66.29400 | 0.055 | 0.0017 |
| VASP | r2scan+rvv10 (spin) | 500 | Zr1Ti2O1 | 14.679 | 80 | −66.25415 |  | 0.0802 |
| VASP | r2scan+rvv10 | 500 | Zr1Ti2O1 | 14.679 | 80 | −66.25415 |  | 0.0826 |
| VASP | r2scan+rvv10 | 600 | Zr1Ti2O1 | 14.679 | 325 | −66.30221 | 0.055 | 0.0618 |
| VASP | r2scan+rvv10 (spin) | 500 | Zr8C4 | 17.763 | 4 | −243.00907 |  | 0.0115 |
| VASP | r2scan+rvv10 | 600 | Zr8C4 | 17.376 | 8 | −243.25324 | 0.007 | 0.0109 |
| VASP | r2scan+rvv10 (spin) | 500 | Zr8C4 | 17.376 | 10 | −243.08690 |  | 0.0160 |
| VASP | r2scan+rvv10 | 500 | Zr8C4 | 17.376 | 10 | −243.08690 |  | 0.0180 |
| VASP | r2scan+rvv10 | 600 | Zr8C4 | 17.376 | 16 | −243.27246 | −0.129 | 0.0210 |
| VASP | r2scan+rvv10 (spin) | 500 | Li2O1 | 7.961 | 16 | −19.90133 |  | 0.0000 |
| VASP | r2scan+rvv10 | 600 | Li2O1 | 7.968 | 10 | −19.90801 | 0.002 | 0.0000 |
| VASP | r2scan+rvv10 | 600 | Li2O1 | 7.968 | 35 | −19.90823 | 0.003 | 0.0000 |
| VASP | r2scan+rvv10 (spin) | 500 | Zr12O4 | 17.983 | 5 | −339.77475 |  | 0.1059 |
| VASP | r2scan+rvv10 | 600 | Zr12O4 | 17.847 | 8 | −340.09694 | 0.002 | 0.0029 |
| VASP | r2scan+rvv10 (spin) | 500 | Zr12O4 | 17.847 | 14 | −339.82704 |  | 0.0341 |
| VASP | r2scan+rvv10 | 500 | Zr12O4 | 17.847 | 14 | −339.82704 |  | 0.0330 |
| VASP | r2scan+rvv10 | 600 | Zr12O4 | 17.847 | 28 | −340.10633 | 0.061 | 0.0411 |
| VASP | r2scan+rvv10 (spin) | 500 | Zr6C4O2 | 12.783 | 14 | −217.70742 |  | 0.3596 |
| VASP | r2scan+rvv10 | 600 | Zr6C4O2 | 12.715 | 22 | −217.80484 | 0.131 | 0.0312 |
| VASP | r2scan+rvv10 (spin) | 500 | Zr6C4O2 | 12.715 | 55 | −217.72910 |  | 0.1166 |
| VASP | r2scan+rvv10 | 500 | Zr6C4O2 | 12.715 | 55 | −217.72910 |  | 0.1150 |
| VASP | r2scan+rvv10 | 600 | Zr6C4O2 | 12.715 | 86 | −217.87694 | 0.068 | 0.1003 |
